# Charges and bonding: VBSO3, polymorph S13

The nominal charges in VBSO3 are V +5, B +3, S -2 and O -2.

Charges and bonding of VBSO3 in polymorph S13
Structure: S13 (P1), 48 atoms
Spins: collinear, with opposed sublattices, the lowest order found in this cell; U − J: V 1.9 eV, as calculated in VASP for this composition, chosen within the range tried to match HSE06's moment
Method: Bader basins of the density in r²SCAN+U with rVV10, by critic2

Bader charges (e) and basin volumes (Å³), as each element's mean (± is the change with lighter settings and to HSE06, and at least 0.01)
V: +2.04 ± 0.01, nominal charge +5, volume 7.9, sites from +1.95 to +2.15
B: +2.40 ± 0.02, nominal charge +3, volume 1.6, sites from +2.38 to +2.41
S: -0.23 ± 0.01, nominal charge -2, volume 23.6, sites from -0.30 to -0.18
O: -1.40 ± 0.01, nominal charge -2, volume 13.7, sites from -1.62 to -0.97
Nominal charges are assumed with the formula, for every polymorph alike, and need not be this structure's oxidation states

Hirshfeld charges (e), as each element's mean
V +0.45, B +0.27, S +0.03, O -0.25

Least density on the line between neighbours (e/Å³), as a mean, with their mean distance and the ELF there
B–O: 1.40 at 1.37 Å, ELF 0.75
S–S: 1.17 at 1.97 Å, ELF 0.82
V–O: 0.66 at 1.99 Å, ELF 0.16
V–S: 0.44 at 2.44 Å, ELF 0.30
Only the outer shell of B counts in this ELF, which raises it beside that element even where a bond is ionic. A high value there doesn't show covalent bonding.

Range of the smooth density's electrostatic energy at the nuclei, among each element's sites (eV; not core levels: no exchange, correlation or one-centre terms)
V 1.97, B 0.28, S 0.67, O 1.42

Moments of 0.1 μB or more, in spheres (radii O 0.60 Å, V 0.76 Å; the spin outside is missed, so projected moments can be larger)
V +0.90, +0.94, +1.20, +1.21, +0.79, +0.90, +1.22, -1.30; O -0.15, -0.14, -0.14

Wall time and hardware
r²SCAN+rVV10+U, self-consistent (for the charges), in VASP at 600 eV, 48 atoms of S13 (P1), 8 k-points, 208 bands: 1427 s on 16 CPU cores (AMD EPYC)
r²SCAN+rVV10+U, ELF of converged orbitals (for the charges), in VASP at 600 eV, 48 atoms of S13 (P1), 8 k-points, 208 bands: 9 s on 16 CPU cores (AMD EPYC)
r²SCAN+U, self-consistent (for the charges' error bars), in VASP at 500 eV, 48 atoms of S13 (P1), 2 k-points, 208 bands: 267 s on 16 CPU cores (AMD EPYC)
HSE06, self-consistent from converged r²SCAN+U orbitals (for the charges' error bars), in VASP at 500 eV, 48 atoms of S13 (P1), 2 k-points, 192 bands: 617 s on 16 CPU cores (AMD EPYC)
Bader basins in critic2, 48 atoms of S13 (P1), grid 90×150×160: 5.3 s with 16 CPU threads (AMD EPYC)
Hirshfeld charges in critic2, 48 atoms of S13 (P1), grid 90×150×160: 10.0 s with 16 CPU threads (AMD EPYC)
